# Phonons of TiIr in DFT: LuTiFeIrPt

Calculated with VASP (r²SCAN+rVV10) and phonopy.

## The displacements

| Run | Atom | Displacement (Å) | Energy above the undisplaced cell (meV) | Restoring force over displacement (eV/Å²) | Electronic steps |
| --- | --- | --- | --- | --- | --- |
| 1 | Ti 1 | 0.0110 −0.0128 0.0108 | 1.99 | 10.231 | 26 |
| 2 | Ir 33 | 0.0110 −0.0128 0.0108 | 2.32 | 11.444 | 27 |
| 3 | Ti 1 | −0.0110 0.0128 −0.0108 | 2.18 | 9.852 | 28 |
| 4 | Ir 33 | −0.0110 0.0128 −0.0108 | 2.44 | 11.627 | 26 |

## The run that the report quotes

```
DAV:  20    -0.222186938342E+04   -0.10152E-03   -0.88230E-04 35744   0.771E-02    0.433E-02
DAV:  21    -0.222186942032E+04   -0.36904E-04   -0.34693E-04 29976   0.452E-02    0.543E-02
DAV:  22    -0.222186943715E+04   -0.16825E-04   -0.15484E-04 19392   0.250E-02    0.435E-02
DAV:  23    -0.222186944481E+04   -0.76663E-05   -0.83564E-05 17408   0.210E-02    0.380E-02
DAV:  24    -0.222186944583E+04   -0.10233E-05   -0.12344E-04 29760   0.367E-02    0.194E-02
DAV:  25    -0.222186945213E+04   -0.62999E-05   -0.41227E-05 18792   0.175E-02    0.231E-02
DAV:  26    -0.222186945320E+04   -0.10653E-05   -0.18966E-05 15264   0.152E-02
   1 F= -.22218695E+04 E0= -.22217746E+04  d E =-.189626E+00
```

```
  FREE ENERGIE OF THE ION-ELECTRON SYSTEM (eV)
  ---------------------------------------------------
  free  energy   TOTEN  =     -2221.86945320 eV

  energy  without entropy=    -2221.67982719  energy(sigma->0) =    -2221.77464020
 POSITION                                       TOTAL-FORCE (eV/Angst)
 -----------------------------------------------------------------------------------
     -1.58827     -6.86149      5.82312         0.004874      0.011045      0.006400
     -1.58827     -6.86149      8.73468         0.000098      0.023916     -0.013846
      4.31045     -0.00000      5.82312         0.015474      0.002900     -0.001012
      4.31045      0.00000      8.73468         0.015797      0.005268      0.002393
      7.25980     -3.43075     11.64624         0.014754      0.004169      0.003936
      1.36109    -10.29224      8.73468         0.018109      0.003171     -0.002816
      1.36109    -10.29224     11.64624        -0.014420      0.030941     -0.029092
      7.25980     -3.43075      8.73468         0.006754      0.013604      0.010288
      1.36109     -3.43075      5.82312         0.018946      0.003716      0.000750
      1.36109     -3.43075      8.73468         0.015267      0.003306      0.000836
      1.36109     -3.43075     11.64624         0.015708      0.003753      0.000839
      1.36109     -3.43075      2.91156         0.015948      0.003920      0.001109
      4.31045     -6.86149      5.82312         0.017680      0.003850      0.002603
      4.31045     -6.86149      8.73468         0.018500      0.004310     -0.000624
      4.31045     -6.86149     11.64624         0.014650      0.001510      0.003271
      4.31045     -6.86149     14.55780         0.013416      0.000922     -0.002199
     -4.31045     -6.86149      5.82312        -0.011779     -0.003261      0.003691
      1.58827      0.00000      2.91156        -0.007236      0.010070     -0.014450
      1.58827     -0.00000      5.82312        -0.016239     -0.004957     -0.001248
      1.58827      0.00000      8.73468        -0.016289     -0.002741     -0.000938
      4.53763     -3.43075     11.64624        -0.016026     -0.003335     -0.000432
     -1.36109    -10.29224      8.73468        -0.016834     -0.003202     -0.001079
      4.53763     -3.43075      5.82312        -0.022175     -0.004630     -0.000204
      4.53763     -3.43075      8.73468        -0.018546     -0.005028     -0.001218
     -1.36109     -3.43075      5.82312        -0.009935      0.004095     -0.007569
     -1.36109     -3.43075      8.73468        -0.030229     -0.012426     -0.013798
      4.53763      3.43075      5.82312        -0.015151     -0.003467     -0.001209
     -1.36109     -3.43075      2.91156        -0.017719     -0.004489     -0.000860
      1.58827     -6.86149      5.82312        -0.015597     -0.003027      0.000980
      1.58827     -6.86149      8.73468        -0.016082     -0.002292     -0.002358
      1.58827     -6.86149     11.64624        -0.014451     -0.004649      0.001084
      7.48699      0.00000      8.73468        -0.013704     -0.005220     -0.002817
     -2.96032     -4.96205      7.26808         0.142312     -0.117625      0.150509
      2.94936      1.88669      4.36734        -0.008134     -0.006957     -0.036920
      2.94936      1.88669      7.27890         0.002631     -0.006361     -0.003497
     -2.94936     -4.97480      4.36734        -0.008111     -0.002480     -0.033090
      0.00000     -8.40555      7.27890         0.000892     -0.006213     -0.000503
      0.00000     -8.40555     10.19046        -0.007331      0.003130     -0.005912
      5.89872     -1.54406      7.27890         0.001231     -0.005617     -0.000278
      5.89872     -1.54406     10.19046        -0.001497     -0.001628      0.004146
      0.00000     -1.54406      7.27890        -0.000270     -0.006082     -0.000343
      0.00000     -1.54406     10.19046        -0.001923     -0.007721     -0.000569
      0.00000     -1.54406      1.45578         0.000233     -0.006186     -0.000570
      0.00000     -1.54406      4.36734         0.004082     -0.002794     -0.000745
      2.94936     -4.97480      7.27890         0.001150     -0.001859      0.001657
      2.94936     -4.97480     10.19046         0.000041     -0.005000     -0.000157
      2.94936     -4.97480     13.10202        -0.000774      0.000213      0.000114
      2.94936     -4.97480      4.36734         0.000171     -0.004634      0.001031
      2.94936     -1.88669     13.10202         0.005150      0.015403      0.005883
      2.94936     -1.88669      4.36734         0.000919      0.003259      0.001364
      2.94936     -1.88669      7.27890        -0.000162      0.004147     -0.000618
      2.94936     -1.88669     10.19046         0.000716      0.004428     -0.001034
      5.89872     -5.31744     13.10202         0.000999      0.004732      0.000004
      5.89872     -5.31744     16.01358        -0.002557      0.005647     -0.002627
      5.89872     -5.31744      7.27890        -0.035702      0.004017     -0.008412
      5.89872     -5.31744     10.19046         0.001253      0.005661      0.000866
      0.00000     -5.31744      7.27890        -0.024435     -0.003497     -0.008222
      0.00000     -5.31744     10.19046        -0.003898      0.007608     -0.002025
      5.89872      1.54406      7.27890         0.000191      0.006716     -0.000343
      5.89872      1.54406     10.19046        -0.000260      0.007859      0.000374
      8.84807     -1.88669     13.10202         0.000123      0.005476     -0.000224
      2.94936     -8.74818     10.19046        -0.001668      0.004952     -0.001447
      2.94936     -8.74818     13.10202         0.002769      0.025667      0.001553
      8.84807     -1.88669     10.19046        -0.001702      0.003997     -0.000380
 -----------------------------------------------------------------------------------
    total drift:                                0.000126      0.000155      0.000202
```

## Frequencies at the wave vectors that the supercell holds, in THz

(0.000, 0.000, 0.500): 1.38 2.33 2.58 2.91 3.64 4.03 4.83 5.66 6.85 7.15 8.43 8.44

(0.500, 0.500, 0.500): 2.09 3.21 3.26 3.72 4.85 5.02 5.06 5.38 7.13 8.93 9.09 9.33

(−0.250, 0.250, 0.250): 2.32 2.92 3.48 3.70 4.09 4.31 5.81 6.80 7.18 7.44 7.63 8.01

(0.250, −0.250, 0.250): 2.39 2.58 3.09 4.03 4.25 4.49 5.61 6.21 7.00 7.14 8.05 9.70

(0.000, 0.500, 0.500): 2.42 2.61 2.89 3.44 3.96 4.13 4.18 5.80 5.97 6.29 10.15 10.72

(0.500, 0.500, 0.000): 3.16 3.58 3.81 4.28 4.37 4.50 6.24 6.39 6.69 7.97 9.70 9.92

(0.500, 0.000, 0.000): 3.20 3.67 3.70 4.94 4.97 4.98 5.13 6.22 6.25 9.30 9.42 10.99
